# Carrier masses: MnAsTe4F, polymorph S10

The nominal charges in MnAsTe4F are Mn +4, As +5, Te -2 and F -1.

Band edges (VASP, r²SCAN+U without spin–orbit coupling; interpolated by BoltzTraP2)
| State | Share that it stands for at 300 K | k-points | Valence top (eV) | Conduction bottom (eV) | Gap (eV) | Fit's miss at held-out points (meV) |
| --- | --- | --- | --- | --- | --- | --- |
| S10 | 1.00 | 634 | 5.486 | 5.603 | 0.117 | 7.0 |

Spins
U − J is 1.9 eV on Mn d, as fixed by matching HSE06's moment in this compound. The moments were started parallel, which needn't be the lowest order, and the cell ended with 10.0 μB. That state is kept at every temperature. That parts the two spins' edges by 306 meV for holes and 24 meV for electrons. Once heat disorders the moments both spins would count alike, which can double a band's effective density of states and add up to (k/e) ln 2 to the size of its Seebeck coefficient.

Effective masses at 300 K and a net doping of 10¹⁷ per cm³, in mₑ (BoltzTraP2; the conductivity mass is the harmonic mean of three perpendicular axes; k and [u v w], a lattice direction within 8°, refer to the cell that was run, which may be oblique and unlike the conventional one, and directions in round brackets are Cartesian in its frame; ± is the largest change with a tenth of the k-points left out)
| State | Carriers | Edge at k | Valleys there, with spin | Band's width (eV) | Conductivity mass | Lightest | Heaviest | Density-of-states mass |
| --- | --- | --- | --- | --- | --- | --- | --- | --- |
| S10 | holes | (0.094, 0.292, −0.125) | 4 | 1.15 | 0.276 ± 0.009 | 0.24 along [−1 0 0] | 0.36 along [0 −1 −2] | 0.50 |
| S10 | electrons | (0, 0.271, 0.188) | 2 | 0.64 | 0.317 ± 0.013 | 0.19 along [−1 0 0] | 2.4 along [0 −1 0] | 1.2 |

The undoped crystal, with the gap for atoms at rest as these bands have it
| State | T (K) | Gap (eV) | N_c (per cm³) | N_v (per cm³) | Carriers of each kind (per cm³) |
| --- | --- | --- | --- | --- | --- |
| S10 | 300 | 0.12 | 3.4×10¹⁹ | 8.8×10¹⁸ | 1.8×10¹⁸ |
| S10 | 600 | 0.12 | 1.9×10²⁰ | 4.1×10¹⁹ | 2.9×10¹⁹ |
| S10 | 900 | 0.12 | 4.8×10²⁰ | 1.0×10²⁰ | 1.0×10²⁰ |

The doped crystal at 300 K with one time between collisions (none for a conductivity mass over 3, and no Hall factor across an axis with such a mass)
| State | Carriers | Hall factor at 10¹⁷, for a field along the lightest, middle and heaviest axes |
| --- | --- | --- |
| S10 | holes | 0.98, 0.94, 0.98 |
| S10 | electrons | 0.78, 0.86, 0.23 |

No mobility from the Boltzmann equation
For holes and electrons: Moments that heat has disordered would scatter the carriers and change their bands, which this calculation leaves out.

Wall time and hardware
VASP, r²SCAN+U, the density and the bands at 634 k-points, with their fit; 14 atoms; 1143 s on 60 CPUs (Intel Xeon)
BoltzTraP2, four fits of the bands with their transport sums; 14 atoms; 91 s on 4 CPUs (Intel Xeon @ 2.80GHz)
BoltzTraP2, one fit with the sums for the Hall factor; 14 atoms; 22 s on 16 CPUs (AMD EPYC)
